# The study of a defect in HSE06 for S39: TaVCu18As3PO24

Its self-consistent runs, the preliminary ones and those for corrections included. Energies and band edges depend on the cutoff and k-points, and different programs and functionals share no zero. A gap that is reported also takes in k-points off these meshes
| Program | Functional | Cutoff (eV) | Cell | Å³/atom | k-points | Energy (eV) | Band edges on its mesh (eV) | Pressure (GPa) | Largest force (eV/Å) |
| --- | --- | --- | --- | --- | --- | --- | --- | --- | --- |
| Our DFT code | r2scan+rvv10 | 500 | Cu18Ta1V1As3P1O24 | 11.461 | 10 | −161178.63420 | 11.0910 11.6870 | −0.349 | 0.1338 |
| Our DFT code | r2scan+rvv10 | 500 | Cu18Ta1V1As3P1O24 | 11.444 | 19 | −161178.63816 | 11.1160 11.7247 | −0.000 | 0.0004 |
| Our DFT code | r2scan+rvv10 | 500 | Cu18Ta1V1As3P1O24 | 11.444 | 52 | −161178.63825 | 11.1160 11.7247 | −0.000 | 0.0004 |
| Our DFT code | r2scan+rvv10 | 500 | Cu18Ta1V1As3P1O24 | 11.444 | 42 | −161178.63826 | 11.1160 11.7247 | −0.001 | 0.0004 |
| Our DFT code | r2scan (the frozen core as stored) | 500 | Cu18Ta1V1As3P1O24 | 11.444 | 10 | −161212.05613 | 11.1333 11.7542 | 1.430 | 0.0847 |
| Our DFT code | r2scan (the frozen core as stored) | 500 | Cu18Ta1V1As3P1O24 | 11.444 | 42 | −161212.05637 | 11.1333 11.7542 | 1.431 | 0.0847 |
| Our DFT code | r2scan (the frozen core as stored) | 500 | Cu18Ta1V1As3P1O24 | 11.444 | 42 | −161212.05637 | 11.1333 11.7542 |  |  |
| Our DFT code | hse06 (the frozen core as stored) | 500 | Cu18Ta1V1As3P1O24 | 11.444 | 6 | −161008.42787 | 10.2608 11.9248 |  |  |
| Our DFT code | r2scan (the frozen core as stored) | 500 | Cu18Ta1V1As3P1O24 | 11.444 | 19 | −161212.05627 | 11.1333 11.7542 | 1.431 | 0.0848 |
| VASP | r2scan | 420 | Cu18Ta1V1As3P1O24 | 11.444 | 19 | −506.56841 |  | −0.028 | 0.2854 |
| VASP | r2scan+rvv10 | 420 | Cu18Ta1V1As3P1O24 | 11.444 | 19 | −495.78590 |  | −1.380 | 0.3249 |
| Our DFT code | r2scan | 500 | Cu18Ta1V1As3P1O24 | 11.444 | 10 | −161212.01115 | 11.1352 11.7563 | 1.494 | 0.0645 |
| Our DFT code | r2scan | 500 | Cu18Ta1V1As3P1O24 | 11.444 | 42 | −161212.01139 | 11.1352 11.7563 | 1.494 | 0.0644 |
| Our DFT code | r2scan | 500 | Cu18Ta1V1As3P1O24 | 11.444 | 26 | −161212.01135 | 11.1352 11.7563 |  |  |
| Our DFT code | r2scan | 500 | Cu18Ta1V1As3P1O24 | 11.444 | 42 | −161212.01139 | 11.1352 11.7563 |  |  |

Its other runs
| Program | Run | Functional | Cutoff or basis | Atoms | k-mesh | Charge | Energy (eV) | Levels round the gap (eV) |
| --- | --- | --- | --- | --- | --- | --- | --- | --- |
| VASP | supercell | pbesol | 300 eV | 96 | one point |  | −581.39941 | 5.376 5.428 6.056 6.128 |
| VASP | supercell | pbesol | 300 eV | 95 | one point | -1 | −572.09730 | 5.268 5.334 5.937 5.996 |
| VASP | supercell | pbesol | 300 eV | 95 | one point | -1 | −572.07589 | 5.267 5.312 5.937 5.993 |
| VASP | supercell | pbesol | 300 eV | 95 | one point | -1 | −572.09613 | 5.269 5.338 5.936 5.993 |
| VASP | supercell | pbesol | 300 eV | 95 | one point | -1 | −571.87277 | 5.274 5.338 5.897 5.990 |
| VASP | supercell | pbesol | 300 eV | 95 | one point | -1 | −571.53186 | 5.207 5.287 5.915 5.998 |
| VASP | supercell | pbesol | 300 eV | 95 | one point | -1 | −572.08668 | 5.244 5.325 5.913 6.108 |
| VASP | supercell | pbesol | 300 eV | 95 | one point | -1 | −571.89448 | 5.235 5.334 5.903 6.030 |
| VASP | supercell | pbesol | 300 eV | 95 | one point | -1 | −571.55972 | 5.218 5.284 5.939 6.049 |
| VASP | supercell | pbesol | 300 eV | 95 | one point | -1 | −572.13303 | 5.237 5.313 5.919 6.036 |
| VASP | supercell | pbesol | 300 eV | 95 | one point | +1 | −582.49785 | 5.088 5.120 5.122 5.908 |
| VASP | supercell | pbesol | 300 eV | 95 | one point | +1 | −582.49964 | 5.090 5.122 5.123 5.909 |
| VASP | supercell | pbesol | 300 eV | 95 | one point | +1 | −582.49816 | 5.084 5.121 5.125 5.908 |
| VASP | supercell | pbesol | 300 eV | 95 | one point |  | −577.36706 | 5.122 5.155 5.918 5.990; 5.172 5.219 5.234 5.934 |
| VASP | supercell | pbesol | 300 eV | 95 | one point |  | −577.36806 | 5.120 5.157 5.918 5.990; 5.174 5.218 5.232 5.934 |
| VASP | supercell | r2scan+rvv10 | 420 eV | 96 | one point |  | −991.55433 | 5.109 5.156 6.074 6.119 |
| VASP | supercell | r2scan+rvv10 | 420 eV | 95 | one point | -1 | −976.12356 | 5.011 5.061 5.938 6.005 |
| VASP | supercell distorted for a carrier | pbesol | 300 eV | 95 | one point | -1 | −572.01440 | 5.270 5.506 5.931 5.990 |
| VASP | supercell distorted for a carrier | pbesol | 300 eV | 95 | one point | -1 | −572.01997 | 5.266 5.500 5.933 5.990 |
| VASP | supercell distorted for a carrier | pbesol | 300 eV | 95 | one point | -1 | −572.00720 | 5.264 5.517 5.931 5.991 |
| VASP | supercell distorted for a carrier | pbesol | 300 eV | 95 | one point | -1 | −572.02835 | 5.334 5.404 5.938 5.989 |
| VASP | supercell distorted for a carrier | r2scan+rvv10 | 420 eV | 95 | one point | -1 | −976.01507 | 5.019 5.304 5.917 5.999 |
| VASP | supercell distorted for a carrier | r2scan+rvv10 | 420 eV | 95 | one point | -1 | −976.01924 | 5.061 5.227 5.916 6.001 |
| VASP | supercell | pbesol | 300 eV | 95 | one point | -1 | −572.09846 | 5.269 5.342 5.938 5.996 |
| VASP | supercell | pbesol | 300 eV | 95 | one point | -1 | −572.09793 | 5.274 5.339 5.937 5.997 |
| VASP | supercell | hse06 | 420 eV | 95 | one point | -1 | −655.53550 | 4.156 4.197 6.041 6.248 |
| VASP | supercell | hse06 | 420 eV | 96 | one point |  | −663.75741 | 4.264 4.266 6.249 6.267 |
| VASP | supercell | hse06 | 420 eV | 95 | one point |  | −660.11688 | 4.155 4.180 6.141 6.231; 4.175 4.204 4.782 6.139 |
